# A search for the first reaction for S1: K3CrB2O6

Its self-consistent runs, the preliminary ones and those for corrections included. Energies and band edges depend on the cutoff and k-points, and different programs and functionals share no zero
| Program | Functional | Cutoff (eV) | Cell | Å³/atom | k-points | Energy (eV) | Pressure (GPa) | Largest force (eV/Å) |
| --- | --- | --- | --- | --- | --- | --- | --- | --- |
| VASP | r2scan+rvv10 (spin) | 500 | K6B6O12 | 14.205 | 6 | −221.92091 |  | 0.1234 |
| VASP | r2scan+rvv10 | 600 | K6B6O12 | 13.740 | 6 | −221.97151 | 0.033 | 0.0063 |
| VASP | r2scan+rvv10 | 600 | K6B6O12 | 13.740 | 14 | −221.97269 | 0.030 | 0.0065 |
| VASP | r2scan+rvv10 (spin) | 500 | K2Cr2O4 | 12.026 | 14 | −90.05021 |  | 0.0015 |
| VASP | r2scan+rvv10 (spin) | 600 | K2Cr2O4 | 11.861 | 10 | −90.08221 | −0.075 | 0.0049 |
| VASP | r2scan+rvv10 | 500 | K2Cr2O4 | 11.861 | 14 | −85.34917 |  | 0.1841 |
| VASP | r2scan+rvv10 (spin) | 500 | K2Cr2O4 | 11.861 | 14 | −90.05726 |  | 0.0080 |
| VASP | r2scan+rvv10 (spin) | 500 | K2Cr2O4 | 11.861 | 14 | −90.05810 |  | 0.0057 |
| VASP | r2scan+rvv10 (spin) | 500 | K4Cr4O8 | 11.861 | 16 | −180.15226 |  | 0.1152 |
| VASP | r2scan+rvv10 (spin) | 500 | K4Cr4O8 | 11.861 | 16 | −180.15258 |  | 0.1160 |
| VASP | r2scan+rvv10 (spin) | 600 | K4Cr4O8 | 11.800 | 8 | −180.22134 | −0.050 | 0.0036 |
| VASP | r2scan+rvv10 (spin) | 500 | Ba4F10 | 16.908 | 8 | −188.24522 |  | 0.0803 |
| VASP | r2scan+rvv10 (spin) | 600 | Ba4F10 | 16.628 | 12 | −188.27630 | −0.019 | 0.0041 |
| VASP | r2scan+rvv10 | 500 | Ba4F10 | 16.628 | 17 | −187.78272 |  | 0.1494 |
| VASP | r2scan+rvv10 (spin) | 500 | Ba4F10 | 16.628 | 17 | −188.26577 |  | 0.0234 |
| VASP | r2scan+rvv10 (spin) | 500 | Ba4F10 | 16.628 | 17 | −187.78274 |  | 0.1486 |
| VASP | r2scan+rvv10 (spin) | 500 | Ba4F10 | 16.628 | 17 | −188.26096 |  | 0.0336 |
| VASP | r2scan+rvv10 (spin) | 500 | Ba4F10 | 16.628 | 17 | −188.26021 |  | 0.0372 |
| VASP | r2scan+rvv10 (spin) | 500 | Ba4F10 | 16.628 | 17 | −188.09607 |  | 0.1717 |
| VASP | r2scan+rvv10 (spin) | 500 | Ba8F20 | 16.628 | 12 | −376.52258 |  | 0.0342 |
| VASP | r2scan+rvv10 (spin) | 600 | Ba4F10 | 16.628 | 42 | −188.26687 | −0.031 | 0.0600 |
| VASP | r2scan+rvv10 (spin) | 500 | Ba1F2 | 19.762 | 10 | −45.63153 |  | 0.0000 |
| VASP | r2scan+rvv10 | 600 | Ba1F2 | 19.520 | 8 | −45.62520 | 0.014 | 0.0000 |
| VASP | r2scan+rvv10 | 600 | Ba1F2 | 19.520 | 20 | −45.62527 | −0.004 | 0.0000 |
| VASP | r2scan+rvv10 (spin) | 500 | Ba4F8 | 17.914 | 10 | −182.44329 |  | 0.0223 |
| VASP | r2scan+rvv10 | 600 | Ba4F8 | 17.558 | 8 | −182.44200 | 0.011 | 0.0232 |
| VASP | r2scan+rvv10 | 600 | Ba4F8 | 17.558 | 28 | −182.44258 | −0.007 | 0.0232 |
| VASP | r2scan+rvv10 (spin) | 500 | Ba2F4 | 17.015 | 10 | −90.81487 |  | 0.0000 |
| VASP | r2scan+rvv10 | 600 | Ba2F4 | 16.470 | 8 | −90.82953 | 0.026 | 0.0000 |
| VASP | r2scan+rvv10 | 600 | Ba2F4 | 16.470 | 24 | −90.82941 | −0.010 | 0.0000 |
| VASP | r2scan+rvv10 (spin) | 500 | Cr4O6 | 9.773 | 13 | −125.14555 |  | 0.0436 |
| VASP | r2scan+rvv10 (spin) | 600 | Cr4O6 | 9.686 | 10 | −125.20748 | 0.102 | 0.0005 |
| VASP | r2scan+rvv10 | 500 | Cr4O6 | 9.686 | 13 | −117.00098 |  | 1.2994 |
| VASP | r2scan+rvv10 (spin) | 500 | Cr4O6 | 9.686 | 13 | −125.14691 |  | 0.0029 |
| VASP | r2scan+rvv10 (spin) | 500 | Cr4O6 | 9.686 | 13 | −125.13954 |  | 0.4577 |
| VASP | r2scan+rvv10 (spin) | 500 | Cr4O6 | 9.686 | 13 | −125.25606 |  | 0.2017 |
| VASP | r2scan+rvv10 (spin) | 500 | Cr4O6 | 9.686 | 13 | −125.39213 |  | 0.3998 |
| VASP | r2scan+rvv10 (spin) | 500 | Cr8O12 | 9.686 | 16 | −250.62409 |  | 0.5019 |
| VASP | r2scan+rvv10 (spin) | 600 | Cr4O6 | 9.569 | 10 | −125.51719 | 0.011 | 0.0075 |
| VASP | r2scan+rvv10 (spin) | 600 | Cr8O12 | 9.587 | 8 | −250.88161 | 0.010 | 0.0080 |
| VASP | r2scan+rvv10 (spin) | 500 | K1F1 | 18.802 | 10 | −16.90107 |  | 0.0000 |
| VASP | r2scan+rvv10 | 600 | K1F1 | 18.371 | 10 | −16.90203 | 0.036 | 0.0000 |
| VASP | r2scan+rvv10 | 600 | K1F1 | 18.371 | 29 | −16.90196 | 0.000 | 0.0000 |
| VASP | r2scan+rvv10 (spin) | 500 | K2Ba8B6O18 | 15.777 | 7 | −483.64811 |  | 0.1286 |
| VASP | r2scan+rvv10 | 600 | K2Ba8B6O18 | 15.427 | 4 | −483.72209 | −0.065 | 0.0237 |
| VASP | r2scan+rvv10 | 600 | K2Ba8B6O18 | 15.427 | 14 | −483.72279 | −0.092 | 0.0238 |
| VASP | r2scan+rvv10 (spin) | 500 | Ba20B12O36F4 | 16.334 | 3 | −1082.73821 |  | 0.1230 |
| VASP | r2scan+rvv10 | 600 | Ba20B12O36F4 | 15.900 | 3 | −1082.98530 | −0.009 | 0.0105 |
| VASP | r2scan+rvv10 | 600 | Ba20B12O36F4 | 15.900 | 9 | −1082.98610 | −0.052 | 0.0112 |
| VASP | r2scan+rvv10 (spin) | 500 | B2Ba2K2O6 | 15.412 | 12 | −153.11201 |  | 0.0688 |
| VASP | r2scan+rvv10 | 600 | B2Ba2K2O6 | 15.173 | 8 | −153.13979 | −0.040 | 0.0038 |
| VASP | r2scan+rvv10 | 600 | B2Ba2K2O6 | 15.173 | 35 | −153.14098 | −0.034 | 0.0035 |
